# Thermal expansion and heat capacity: BaEuZnBr6, polymorph S271

The nominal charges in BaEuZnBr6 are Ba +2, Eu +2, Zn +2 and Br -1.

Thermal expansion and heat capacity of polymorph S271, from harmonic phonons in the learned potential
| At 300 K | Value | Error bar | The bar covers |
| --- | --- | --- | --- |
| Volume expansion, first order (10⁻⁶/K) | 65.8 | ±11.2 | supercell, mesh and strain; the two theories |
| Volume expansion, quasi-harmonic over volume (10⁻⁶/K) | 77.0 | ±11.2 | the two theories; the fit's range |
| Grüneisen parameter, αBV/Cv | 1.39 | ±0.24 | supercell, mesh and strain; the two theories |
| Cp (J/(K mol of atoms)) | 25.03 | ±0.24 | supercell, mesh and strain; the expansion's bar |
| Vibrational entropy (J/(K mol of atoms)) | 46.96 | ±0.04 | supercell, mesh and strain |
| Static bulk modulus (GPa) | 26.4 | ±0.1 | supercell, mesh and strain |
| Bulk modulus, quasi-harmonic over volume (GPa) | 22.8 | ±0.2 | the fit's range |
| Cp (J/(g K)) | 0.270 | ±0.003 | supercell, mesh and strain; the expansion's bar |
| Debye temperature of the hot limit, from the mean square frequency (K) | 214 | not calculated | nothing |

Linear expansion of S271 at 300 K, to first order (10⁻⁶/K)
| Run | Along a | Along b | Along c | Least principal value | Middle | Greatest |
| --- | --- | --- | --- | --- | --- | --- |
| Main | 26.1 | 27.1 | 12.3 | 11.6 | 22.6 | 31.7 |
| Repeated with other settings | 26.1 | 26.8 | 12.9 | 12.5 | 23.4 | 30.1 |

Against temperature
| T (K) | Volume expansion, first order (10⁻⁶/K) | Volume expansion, quasi-harmonic over volume (10⁻⁶/K) | Cp, first order (J/(g K)) | Bulk modulus, quasi-harmonic over volume (GPa) |
| --- | --- | --- | --- | --- |
| 100 | 56.8 | 59.9 | 0.223 | 25.1 |
| 200 | 64.2 | 71.1 | 0.260 | 24.0 |
| 300 | 65.8 | 77.0 | 0.270 | 22.8 |
| 400 | 66.4 | 82.6 | 0.276 | 21.5 |
| 600 | 66.9 | 95.5 | 0.283 | 18.9 |

Sources of the error bar on the first-order volume expansion of S271, added in quadrature
| Source | Arithmetic | Change (10⁻⁶/K) |
| --- | --- | --- |
| supercell, mesh and strain | 65.98 − 65.85 | 0.13 |
| the two theories | 77.01 − 65.85 | 11.16 |

Limits and warnings
No bar covers anharmonicity beyond the quasi-harmonic level or the functional's error.
The potential has no spins, so magnetic order, its heat capacity and its coupling to the lattice are left out.
In S271 45% of the rms force at 600 K isn't harmonic, so its values at that temperature and above are rough.
For Eu in S271 41% of the rms force isn't harmonic at 300 K, so that element's motion is rough from there.
No separate long-range electric term is added to the phonons, so the splitting of longitudinal from transverse optical modes is missing at Γ and rough near it.
Values above room temperature assume that the phase survives.

Wall time and hardware
The relaxation and the phonons at rest, under strain and at each volume, with their tests, in the learned potential, for S271 (36 atoms in the cell): 22 s on one H100 and 20 CPU cores, both shared with up to five other calculations.
